# Local structure and the atoms' vibrations: KAsPo3, polymorph S51

The nominal charges in KAsPo3 are K +1, As +5 and Po -2.

Local structure and the atoms' vibrations of polymorph S51: near contacts, from PET-MAD's harmonic phonons
| Pair | Contacts in the primitive cell | Mean length (Å) | Static variance (Å²) | Thermal σ² at 20 K (Å²) | At 300 K | Range of lengths (Å) | Range of σ² at 300 K |
| --- | --- | --- | --- | --- | --- | --- | --- |
| K–As | 8 | 3.682 | 0.0207 | 0.0076 | 0.0473 | 3.494 to 3.902 | 0.0344 to 0.0633 |
| K–Po | 50 | 3.927 | 0.0971 | 0.0083 | 0.0632 | 3.582 to 4.658 | 0.0251 to 0.1622 |
| As–As | 3 | 2.443 | 0.0001 | 0.0020 | 0.0045 | 2.434 to 2.453 | 0.0043 to 0.0046 |
| Po–As | 12 | 2.749 | 0.0011 | 0.0020 | 0.0062 | 2.702 to 2.790 | 0.0050 to 0.0077 |
| Po–Po | 27 | 3.306 | 0.0144 | 0.0030 | 0.0229 | 3.153 to 3.587 | 0.0124 to 0.0458 |

The atoms' vibrations in S51, where β is the reduced partition function ratio for a nominal isotope one unit heavier than the element's mean mass
| Element | Kinetic energy at 300 K (meV) | Mean force constant (N/m) | 1000 ln β per mass unit at 300 K | At 600 K |
| --- | --- | --- | --- | --- |
| K | 39.32 | 17 | 0.52 | 0.13 |
| As | 40.44 | 100 | 0.85 | 0.21 |
| Po | 39.07 | 49 | not calculated | not calculated |

Limits and warnings
The motion is harmonic, so the peaks are symmetric. These values have no error bar of their own. In a shaken cell the potential's harmonic forces are 0.92 times r²SCAN+rVV10's, and σ² goes as the inverse square root of that ratio when cold and as its inverse when hot.
For these phonons DFT's structure of S51 was relaxed afresh in PET-MAD, which changed it by 5.0% in volume and up to 1.13 Å in an atom's place. The phonons are those of the result, which can differ from the search's structure too.
With the force constants interpolated between the supercell's own wave vectors, S51 has imaginary modes down to 0.68i THz, which are left out of any sum that meets them. At q = (0, 1/2, 1/2) in the conventional cell's reciprocal axes, interpolation gives 0.68i THz, and a supercell that holds that wave vector gives 0.19 THz. So that mode is an artefact of the interpolation. False softness tends to overstate the atoms' thermal motion, and makes other values that hang on the lowest modes less sure.
In S51 52% of the rms force at 600 K isn't harmonic, so its values at that temperature and above are rough.
For K in S51 46% of the rms force isn't harmonic at 300 K, so that element's motion is rough from there.
No separate long-range electric term is added to the phonons, so the splitting of longitudinal from transverse optical modes is missing at Γ and rough near it.
The K–Po shell has no clear end, as the next distance after 4.658 Å is 4.759 Å.
No neutron scattering length is tabulated for Po in pymatgen, so no G(r) is given for neutrons.

Potential
The potential here is PET-MAD (pet-mad-s v1.6.0), an open one that learned r²SCAN and covers these elements. It has no spin–orbit coupling, and no bar covers that. Po is given a mass of 208.98, and the heat and damage of radioactive decay are left out.

Wall time and hardware
The phonons and the pair distributions, in PET-MAD, for S51 (30 atoms in the cell): 230 s on 60 CPU cores, of which the potential used 32.
